# A search for the voltage window for F1-1: Na2Li3In2Cu3Ag2Sn4S2O12

Its self-consistent runs, the preliminary ones and those for corrections included. Energies and band edges depend on the cutoff and k-points, and different programs and functionals share no zero
| Program | Functional | Cutoff (eV) | Cell | Å³/atom | k-points | Energy (eV) | Pressure (GPa) | Largest force (eV/Å) |
| --- | --- | --- | --- | --- | --- | --- | --- | --- |
| VASP | r2scan+rvv10 (spin) | 500 | In16O24 | 13.093 | 4 | −570.43758 |  | 0.0326 |
| VASP | r2scan+rvv10 | 600 | In16O24 | 13.003 | 3 | −570.41631 | 0.024 | 0.0049 |
| VASP | r2scan+rvv10 | 600 | In16O24 | 13.003 | 8 | −570.43170 | 0.065 | 0.0064 |
| VASP | r2scan+rvv10 (spin) | 500 | Sn2O4 | 12.091 | 15 | −83.33456 |  | 0.0493 |
| VASP | r2scan+rvv10 | 600 | Sn2O4 | 12.034 | 12 | −83.33603 | −0.226 | 0.0032 |
| VASP | r2scan+rvv10 | 600 | Sn2O4 | 12.034 | 42 | −83.34061 | −0.148 | 0.0051 |
| VASP | r2scan+rvv10 (spin) | 500 | Na1In1S2 | 21.059 | 10 | −45.67285 |  | 0.0413 |
| VASP | r2scan+rvv10 | 600 | Na1In1S2 | 20.640 | 8 | −45.62071 | 0.138 | 0.0192 |
| VASP | r2scan+rvv10 | 600 | Na1In1S2 | 20.640 | 35 | −45.68149 | 0.060 | 0.0417 |
| VASP | r2scan+rvv10 (spin) | 500 | Li4Sn2O6 | 9.649 | 15 | −124.83000 |  | 0.0270 |
| VASP | r2scan+rvv10 | 600 | Li4Sn2O6 | 9.570 | 10 | −124.84735 | 0.087 | 0.0088 |
| VASP | r2scan+rvv10 | 600 | Li4Sn2O6 | 9.570 | 60 | −124.85040 | 0.076 | 0.0086 |
| VASP | r2scan+rvv10 (spin) | 500 | Na4S2O8 | 12.435 | 12 | −103.03082 |  | 0.0555 |
| VASP | r2scan+rvv10 | 600 | Na4S2O8 | 12.143 | 7 | −103.09043 | 0.019 | 0.0029 |
| VASP | r2scan+rvv10 | 600 | Na4S2O8 | 12.143 | 28 | −103.09106 | 0.049 | 0.0031 |
| VASP | r2scan+rvv10 (spin) | 500 | Na4In4Sn4O16 | 12.288 | 8 | −346.30389 |  | 0.1001 |
| VASP | r2scan+rvv10 | 600 | Na4In4Sn4O16 | 12.152 | 8 | −346.31914 | 0.001 | 0.0151 |
| VASP | r2scan+rvv10 | 600 | Na4In4Sn4O16 | 12.152 | 20 | −346.32817 | 0.006 | 0.0152 |
| VASP | r2scan+rvv10 (spin) | 500 | Cu2Sn2 | 18.658 | 15 | −69.67350 |  | 0.0000 |
| VASP | r2scan+rvv10 | 600 | Cu2Sn2 | 18.404 | 18 | −69.72582 | −0.102 | 0.0000 |
| VASP | r2scan+rvv10 (spin) | 500 | Cu2Sn2 | 18.404 | 40 | −69.79495 |  | 0.0000 |
| VASP | r2scan+rvv10 | 500 | Cu2Sn2 | 18.404 | 40 | −69.79494 |  | 0.0000 |
| VASP | r2scan+rvv10 | 600 | Cu2Sn2 | 18.404 | 126 | −69.76980 | −0.282 | 0.0000 |
| VASP | r2scan+rvv10 (spin) | 500 | Ag7Sn1 | 18.236 | 4 | −155.84044 |  | 0.0000 |
| VASP | r2scan+rvv10 | 600 | Ag7Sn1 | 17.661 | 8 | −155.49130 | 0.146 | 0.0000 |
| VASP | r2scan+rvv10 (spin) | 500 | Ag7Sn1 | 17.661 | 16 | −155.36771 |  | 0.0000 |
| VASP | r2scan+rvv10 | 500 | Ag7Sn1 | 17.661 | 16 | −155.36772 |  | 0.0000 |
| VASP | r2scan+rvv10 | 600 | Ag7Sn1 | 17.661 | 20 | −155.56286 | 0.019 | 0.0000 |
| VASP | r2scan+rvv10 (spin) | 500 | In15Sn1O24 | 13.058 | 6 | −572.08551 |  | 0.0756 |
| VASP | r2scan+rvv10 | 600 | In15Sn1O24 | 13.086 | 6 | −572.06689 | −0.129 | 0.0063 |
| VASP | r2scan+rvv10 | 600 | In15Sn1O24 | 13.086 | 23 | −572.01597 | −0.066 | 0.0042 |
| VASP | r2scan+rvv10 (spin) | 500 | Na3Li1Sn2O6 | 11.455 | 14 | −121.46807 |  | 0.0359 |
| VASP | r2scan+rvv10 | 600 | Na3Li1Sn2O6 | 11.305 | 10 | −121.48380 | 0.090 | 0.0090 |
| VASP | r2scan+rvv10 | 600 | Na3Li1Sn2O6 | 11.305 | 53 | −121.48602 | 0.077 | 0.0083 |
| VASP | r2scan+rvv10 (spin) | 500 | Na2Cu10S6 | 16.087 | 6 | −167.04808 |  | 0.0173 |
| VASP | r2scan+rvv10 | 600 | Na2Cu10S6 | 15.688 | 8 | −167.03317 | −0.006 | 0.0023 |
| VASP | r2scan+rvv10 (spin) | 500 | Na2Cu10S6 | 15.688 | 15 | −167.05952 |  | 0.0102 |
| VASP | r2scan+rvv10 | 500 | Na2Cu10S6 | 15.688 | 15 | −167.05953 |  | 0.0106 |
| VASP | r2scan+rvv10 | 600 | Na2Cu10S6 | 15.688 | 28 | −167.02551 | −0.015 | 0.0064 |
